# A pull to the peak of the stress for F2-1: KY6AgAuBr21

Its self-consistent runs, the preliminary ones and those for corrections included. Energies and band edges depend on the cutoff and k-points, and different programs and functionals share no zero. A gap that is reported also takes in k-points off these meshes
| Program | Functional | Cutoff (eV) | Cell | Å³/atom | k-points | Energy (eV) | Band edges on its mesh (eV) | Pressure (GPa) | Largest force (eV/Å) |
| --- | --- | --- | --- | --- | --- | --- | --- | --- | --- |
| Our DFT code | r2scan+rvv10 | 500 | K2Ag2Y12Au2Br42 | 33.374 | 6 | −208261.54561 | 3.0704 6.1901 | 0.000 | 0.0004 |
| Our DFT code | r2scan+rvv10 | 500 | K2Ag2Y12Au2Br42 | 33.374 | 13 | −208261.54567 | 3.0704 6.1791 | 0.000 | 0.0004 |
| Our DFT code | r2scan+rvv10 | 500 | K2Ag2Y12Au2Br42 | 33.519 | 7 | −208261.53124 | 3.0373 6.1591 | −0.093 | 0.0014 |
| Our DFT code | r2scan+rvv10 | 500 | K2Ag2Y12Au2Br42 | 33.855 | 7 | −208261.51958 | 2.9267 6.0634 | −0.196 | 0.0007 |
| Our DFT code | r2scan+rvv10 | 500 | K2Ag2Y12Au2Br42 | 33.855 | 7 | −208261.51823 | 2.9295 6.0652 | −0.203 | 0.0007 |
| Our DFT code | r2scan+rvv10 | 500 | K2Ag2Y12Au2Br42 | 33.517 | 7 | −208261.51877 | 3.0316 6.1670 | −0.111 | 0.0006 |
| Our DFT code | r2scan+rvv10 | 500 | K2Ag2Y12Au2Br42 | 33.517 | 7 | −208261.52257 | 3.0486 6.1645 | −0.089 | 0.0012 |
| Our DFT code | r2scan+rvv10 | 500 | K2Ag2Y12Au2Br42 | 33.517 | 7 | −208261.52541 | 3.0397 6.1593 | −0.091 | 0.0006 |
| Our DFT code | r2scan+rvv10 | 500 | K2Ag2Y12Au2Br42 | 33.470 | 7 | −208261.53193 | 3.0533 6.1706 | −0.072 | 0.0006 |
| Our DFT code | r2scan+rvv10 | 500 | K2Ag2Y12Au2Br42 | 33.734 | 7 | −208261.33267 | 2.9998 6.1168 | −0.264 | 0.0017 |
| Our DFT code | r2scan+rvv10 | 500 | K2Ag2Y12Au2Br42 | 33.797 | 7 | −208261.33300 | 2.9796 6.0996 | −0.287 | 0.0004 |
| Our DFT code | r2scan+rvv10 | 500 | K2Ag2Y12Au2Br42 | 34.181 | 7 | −208260.74874 | 2.8388 6.0508 | −0.452 | 0.0007 |
| Our DFT code | r2scan+rvv10 | 500 | K2Ag2Y12Au2Br42 | 34.312 | 7 | −208260.75607 | 2.7968 6.0115 | −0.489 | 0.0009 |
| Our DFT code | r2scan+rvv10 | 500 | K2Ag2Y12Au2Br42 | 34.769 | 7 | −208259.90780 | 2.7098 5.8850 | −0.661 | 0.0008 |
| Our DFT code | r2scan+rvv10 | 500 | K2Ag2Y12Au2Br42 | 34.931 | 7 | −208259.91154 | 2.6637 5.8262 | −0.719 | 0.0010 |
| Our DFT code | r2scan+rvv10 | 500 | K2Ag2Y12Au2Br42 | 35.506 | 7 | −208258.80008 | 2.5688 5.6275 | −0.926 | 0.0010 |
| Our DFT code | r2scan+rvv10 | 500 | K2Ag2Y12Au2Br42 | 35.444 | 7 | −208258.82026 | 2.5947 5.6639 | −0.896 | 0.0007 |
| Our DFT code | r2scan+rvv10 | 500 | K2Ag2Y12Au2Br42 | 35.375 | 7 | −208258.82254 | 2.6145 5.6900 | −0.866 | 0.0007 |
| Our DFT code | r2scan+rvv10 | 500 | K2Ag2Y12Au2Br42 | 35.753 | 7 | −208257.48996 | 2.5550 5.5669 | −1.100 | 0.0021 |
| Our DFT code | r2scan+rvv10 | 500 | K2Ag2Y12Au2Br42 | 35.736 | 7 | −208257.49145 | 2.5523 5.5537 | −1.092 | 0.0014 |
| Our DFT code | r2scan+rvv10 | 500 | K2Ag2Y12Au2Br42 | 35.770 | 7 | −208257.49443 | 2.5438 5.5473 | −1.101 | 0.0006 |
| Our DFT code | r2scan+rvv10 | 500 | K2Ag2Y12Au2Br42 | 36.117 | 7 | −208258.27141 | 2.1839 5.5398 | −0.232 | 0.0019 |
| Our DFT code | r2scan+rvv10 | 500 | K2Ag2Y12Au2Br42 | 35.859 | 7 | −208258.60725 | 2.3768 5.4965 | −0.168 | 0.0060 |
| Our DFT code | r2scan+rvv10 | 500 | K2Ag2Y12Au2Br42 | 35.473 | 7 | −208258.63078 | 2.5197 5.6554 | 0.051 | 0.0021 |
| Our DFT code | r2scan+rvv10 | 500 | K2Ag2Y12Au2Br42 | 35.793 | 7 | −208258.65901 | 2.4294 5.5877 | −0.023 | 0.0070 |
| Our DFT code | r2scan+rvv10 | 500 | K2Ag2Y12Au2Br42 | 36.559 | 7 | −208258.68206 | 2.2365 5.4234 | −0.165 | 0.0091 |
| Our DFT code | r2scan+rvv10 | 500 | K2Ag2Y12Au2Br42 | 36.421 | 7 | −208258.68928 | 2.2745 5.4519 | −0.134 | 0.0055 |
| Our DFT code | r2scan+rvv10 | 500 | K2Ag2Y12Au2Br42 | 36.297 | 7 | −208258.69740 | 2.3142 5.4844 | −0.095 | 0.0021 |
| Our DFT code | r2scan+rvv10 | 500 | K2Ag2Y12Au2Br42 | 36.155 | 7 | −208258.84295 | 2.3489 5.5112 | −0.060 | 0.0095 |
| Our DFT code | r2scan+rvv10 | 500 | K2Ag2Y12Au2Br42 | 35.921 | 7 | −208258.88454 | 2.4321 5.5756 | −0.090 | 0.0046 |
| Our DFT code | r2scan+rvv10 | 500 | K2Ag2Y12Au2Br42 | 35.603 | 7 | −208258.89342 | 2.5274 5.6530 | −0.043 | 0.0061 |
| Our DFT code | r2scan+rvv10 | 500 | K2Ag2Y12Au2Br42 | 35.599 | 7 | −208258.89450 | 2.5299 5.6512 | −0.057 | 0.0022 |
| Our DFT code | r2scan+rvv10 | 500 | K2Ag2Y12Au2Br42 | 35.608 | 7 | −208258.89441 | 2.5281 5.6490 | −0.067 | 0.0064 |
| Our DFT code | r2scan+rvv10 | 500 | K2Ag2Y12Au2Br42 | 35.619 | 7 | −208258.89436 | 2.5229 5.6430 | −0.078 | 0.0093 |
| Our DFT code | r2scan+rvv10 | 500 | K2Ag2Y12Au2Br42 | 35.578 | 7 | −208258.19366 | 2.5772 5.6167 | −0.983 | 0.0010 |
| Our DFT code | r2scan+rvv10 | 500 | K2Ag2Y12Au2Br42 | 35.949 | 7 | −208256.72557 | 2.5196 5.4888 | −1.192 | 0.0014 |
| Our DFT code | r2scan+rvv10 | 500 | K2Ag2Y12Au2Br42 | 36.024 | 7 | −208256.72546 | 2.4958 5.4790 | −1.193 | 0.0026 |
| Our DFT code | r2scan+rvv10 | 500 | K2Ag2Y12Au2Br42 | 36.160 | 7 | −208256.72283 | 2.4567 5.4529 | −1.206 | 0.0018 |
| Our DFT code | r2scan+rvv10 | 500 | K2Ag2Y12Au2Br42 | 35.966 | 7 | −208257.11597 | 2.5032 5.4936 | −1.149 | 0.0055 |
| Our DFT code | r2scan+rvv10 | 500 | K2Ag2Y12Au2Br42 | 36.352 | 7 | −208256.31548 | 2.4161 5.4198 | −1.254 | 0.0048 |
| Our DFT code | r2scan+rvv10 | 500 | K2Ag2Y12Au2Br42 | 36.262 | 7 | −208256.31933 | 2.4412 5.4364 | −1.242 | 0.0050 |
